# Vibrations at the zone centre, in DFT: Yb4Pb3Se3N12, polymorph S17

The nominal charges in Yb4Pb3Se3N12 are Yb +3, Pb +4, Se +4 and N -3.

Settings, polymorph S17 of Yb4Pb3Se3N12
Our DFT code, 500 eV, 0 K, no spin–orbit coupling; structure and forces: r²SCAN+rVV10 with a Hubbard U of 5.63 eV on Yb
U of 5.63 eV on Yb: the same as in the magnetic calculations, where it is calculated by linear response but marked as unsettled
collinear spins, 2.0 μB in the cell: opposed moments (3 Yb up, 1 Yb down); the magnetic calculations found this polymorph's lowest order in another arrangement of its atoms, so it isn't used here
error bars cover: k-mesh, cutoff, step and force noise; never the functional's error or temperature
not calculated: wave vectors other than Γ, anharmonicity
in the relaxation for these runs one N atom moved by 0.95 Å, the most of any, so the results are of a somewhat different structure from the one that they started from

Optical modes at Γ, polymorph S17 of Yb4Pb3Se3N12: P1, 22 atoms, 21.18 Å³/atom
modes: 63; imaginary: 0; noise floor of the force constants, for the lowest mode: 7 cm⁻¹
modes within their noise of zero: 42 cm⁻¹ (A)
total energy at rest: -5091.9468 eV/atom, comparable only within one build of our DFT code and one U
Raman active: 63A; infrared active: 63A; silent: none
mode  cm⁻¹           symmetry  kinetic energy; motion
1     11.0           A         Yb 42%, Pb 38%
2     15.4           A         N 94%; shifts N₂ groups
13    46.0 ± 1.3     A         Se 66%, Pb 30%
62    2411.1         A         N 100%; stretches N–N
63    2412.4 ± 27.9  A         N 100%; stretches N–N

The learned potential's modes at Γ less DFT's, paired in order, polymorph S17 of Yb4Pb3Se3N12
mean: -7.0 cm⁻¹; root mean square: 14.2; largest in size: 53.5
the potential's lowest: 10 cm⁻¹; its highest: 2359

Wall time and hardware
Our DFT code, r²SCAN+rVV10+U with spin, the search for a lower electronic state: 22 atoms (P1 at rest), 5×4×1 k-points, 500 eV, 172 s on one NVIDIA H100 GPU
Our DFT code, r²SCAN+rVV10+U with spin, a relaxation of the cell and the atoms: 22 atoms (P1 at rest), 9×8×2 k-points, 500 eV, 24.0 min on one NVIDIA H100 GPU
Our DFT code, r²SCAN+rVV10+U with spin, the forces and stress at rest: 22 atoms (P1 at rest), 9×8×2 k-points, 500 eV, 34 s on one NVIDIA H100 GPU
Our DFT code, r²SCAN+rVV10+U with spin, the forces of a displaced cell: 22 atoms (P1 at rest), 9×8×2 k-points, 500 eV, 33 s (median of 132 runs) on one NVIDIA H100 GPU
Our DFT code, r²SCAN+rVV10+U with spin, the forces of a frozen mode: 22 atoms (P1 at rest), 9×8×2 k-points, 500 eV, 33 s (median of 4 runs) on one NVIDIA H100 GPU
Our DFT code, r²SCAN+rVV10+U with spin, the forces of a frozen mode: 22 atoms (P1 at rest), 14×11×2 k-points, 500 eV, 63 s (median of 4 runs) on one NVIDIA H100 GPU
Our DFT code, r²SCAN+rVV10+U with spin, the forces of a frozen mode: 22 atoms (P1 at rest), 9×8×2 k-points, 650 eV, 57 s (median of 4 runs) on one NVIDIA H100 GPU

Further known sources of error: the size of the finite steps or strains.
